# Charges and bonding: Zr2Si3Se9O, polymorph S4

Calculated with VASP (r²SCAN+rVV10, r²SCAN and HSE06).

The nominal charges in Zr2Si3Se9O are Zr +4, Si +4, Se -2 and O -2.

Charges and bonding of Zr2Si3Se9O in polymorph S4
Structure: S4 (Cm), 30 atoms
Method: Bader basins of the density in r²SCAN with rVV10, by critic2

Bader charges (e) and basin volumes (Å³), as each element's mean (± is the change with lighter settings and to HSE06, and at least 0.01)
Zr: +1.96 ± 0.03, nominal charge +4, volume 13.8
Si: +2.29 ± 0.01, nominal charge +4, volume 8.1, sites from +2.03 to +2.43
Se: -1.02 ± 0.01, nominal charge -2, volume 36.2, sites from -1.08 to -0.92
O: -1.65 ± 0.01, nominal charge -2, volume 17.6
Nominal charges are assumed with the formula, for every polymorph alike, and need not be this structure's oxidation states

Hirshfeld charges (e), as each element's mean
Zr +0.34, Si +0.26, Se -0.13, O -0.25

Least density on the line between neighbours (e/Å³), as a mean, with their mean distance and the ELF there
Si–O: 1.02 at 1.63 Å, ELF 0.76
Si–Se: 0.63 at 2.29 Å, ELF 0.90
Zr–Se: 0.35 at 2.76 Å, ELF 0.36
Zr–Zr: 0.12 at 3.58 Å, ELF 0.16
Only the outer shell of Si counts in this ELF, which raises it beside that element even where a bond is ionic. A high value there doesn't show covalent bonding.

Range of the smooth density's electrostatic energy at the nuclei, among each element's sites (eV; not core levels: no exchange, correlation or one-centre terms)
Zr 0.19, Si 0.42, Se 0.90, O 0.09

Wall time and hardware
Rough PBE steps, only to start the orbitals (for the charges), in VASP at 600 eV, 30 atoms of S4 (Cm), 6 k-points, 124 bands: 116 s on 16 CPU cores (AMD EPYC)
r²SCAN+rVV10, self-consistent (for the charges), in VASP at 600 eV, 30 atoms of S4 (Cm), 6 k-points, 124 bands: 205 s on 16 CPU cores (AMD EPYC)
r²SCAN+rVV10, ELF of converged orbitals (for the charges), in VASP at 600 eV, 30 atoms of S4 (Cm), 6 k-points, 124 bands: 8 s on 16 CPU cores (AMD EPYC)
Rough PBE steps, only to start the orbitals (for the charges' error bars), in VASP at 500 eV, 30 atoms of S4 (Cm), 3 k-points, 123 bands: 45 s on 16 CPU cores (Intel(R) Xeon(R) Processor)
r²SCAN, self-consistent (for the charges' error bars), in VASP at 500 eV, 30 atoms of S4 (Cm), 3 k-points, 123 bands: 71 s on 16 CPU cores (Intel(R) Xeon(R) Processor)
HSE06, self-consistent from converged r²SCAN orbitals (for the charges' error bars), in VASP at 500 eV, 30 atoms of S4 (Cm), 3 k-points, 128 bands: 692 s on 16 CPU cores (Intel(R) Xeon(R) Processor)
Bader basins in critic2, 30 atoms of S4 (Cm), grid 54×216×240: 10.6 s with 16 CPU threads (AMD EPYC)
Hirshfeld charges in critic2, 30 atoms of S4 (Cm), grid 54×216×240: 19.5 s with 16 CPU threads (AMD EPYC)
